# Thermal expansion and heat capacity: RbVPo3, polymorph S9

The nominal charges in RbVPo3 are Rb +1, V +5 and Po -2.

The potential here is PET-MAD (pet-mad-s v1.6.0), an open one that learned r²SCAN and covers these elements. It has no spin–orbit coupling, and no bar covers that. Po is given a mass of 208.98, and the heat and damage of radioactive decay are left out.

## Polymorph S9

The structure (P1, 20 atoms) was taken from DFT and relaxed again in PET-MAD, since phonons need a structure at rest in the forces that are used. Its volume went from 36.604 to 38.339 Å³ per atom, a change of 4.7%, and the furthest that an atom moved within the cell was 0.561 Å. The conventional cell is then a = 7.937, b = 10.156 and c = 11.183 Å, with α = 98.6°, β = 108.5° and γ = 110.3°.

The force constants come from moving each of the 20 atoms of the primitive cell by ±0.02 Å along three axes, in a supercell of 160 atoms whose shortest repeat is 19.1 Å. On a mesh of 12×8×8 wave vectors, which avoids Γ, the frequencies reach 7.20 THz and average 2.59 THz. As interpolated, the lowest is imaginary, at 0.02i THz, and the 0.03% of the modes that are imaginary or under 0.1 THz are left out of every sum.

The harmonic modes give the following.

| T (K) | Heat capacity at a fixed cell (J/(K mol of atoms)) | Vibrational entropy (J/(K mol of atoms)) |
| --- | --- | --- |
| 50 | 16.12 | 14.35 |
| 100 | 21.30 | 27.46 |
| 150 | 23.07 | 36.49 |
| 200 | 23.83 | 43.24 |
| 250 | 24.21 | 48.60 |
| 300 | 24.42 | 53.04 |
| 350 | 24.55 | 56.81 |
| 400 | 24.64 | 60.10 |
| 450 | 24.70 | 63.00 |
| 500 | 24.75 | 65.61 |
| 600 | 24.80 | 70.13 |
| 700 | 24.84 | 73.95 |
| 800 | 24.86 | 77.27 |
| 900 | 24.88 | 80.20 |
| 1000 | 24.89 | 82.82 |

As a test, six supercells were drawn from the harmonic phonons' own distribution of displacements, with zero-point motion. This is the rms force that the harmonic constants miss in them, as a share of the whole, at the first of 100, 300 and 600 K where it passes 40%. A large share need not shift an element's mean frequency much.

| T (K) | All atoms of S9 | V | Rb | Po |
| --- | --- | --- | --- | --- |
| 600 | 44% | 44% | 51% | 43% |

Polymorph S9's thermal expansion couldn't be calculated. To first order, warming to 300 K would strain it by 0.6% in the mean and 4.5% along one direction, and that theory is used only up to 1.7% and 3%. On the 12×8×8 mesh that gives the expansion, which can miss softer modes between its points, its lowest interpolated branch reaches 0.02i THz, and so soft a branch can make the strains from warming far too large. For these phonons DFT's structure of S9 was relaxed afresh in PET-MAD, which changed it by 4.7% in volume and up to 0.56 Å in an atom's place. The phonons are those of the result, which can differ from the search's structure too. With the force constants interpolated between the supercell's own wave vectors, S9 has imaginary modes down to 0.02i THz, which are left out of any sum that meets them. They may be artefacts of that interpolation. In S9 44% of the rms force at 600 K isn't harmonic, so its values at that temperature and above are rough. No separate long-range electric term is added to the phonons, so the splitting of longitudinal from transverse optical modes is missing at Γ and rough near it. Values above room temperature assume that the phase survives.


Relaxed in PET-MAD, S9 has the same structure as S11, with no atom over 0.01 Å from its counterpart. So these values are that one
  structure's, and can't tell those polymorphs apart.